# A search for the first reaction for F2-1: Cs15Na3Nb2V2AsPO24

Its self-consistent runs, the preliminary ones and those for corrections included. Energies and band edges depend on the cutoff and k-points, and different programs and functionals share no zero
| Program | Functional | Cutoff (eV) | Cell | Å³/atom | k-points | Energy (eV) | Pressure (GPa) | Largest force (eV/Å) |
| --- | --- | --- | --- | --- | --- | --- | --- | --- |
| VASP | r2scan+rvv10 (spin) | 500 | Cs12As4O16 | 23.430 | 5 | −525.66112 |  | 0.0414 |
| VASP | r2scan+rvv10 | 600 | Cs12As4O16 | 22.895 | 3 | −525.65860 | 0.043 | 0.0133 |
| VASP | r2scan+rvv10 | 600 | Cs12As4O16 | 22.895 | 12 | −525.66945 | 0.017 | 0.0095 |
| VASP | r2scan+rvv10 (spin) | 500 | Cs12Nb4O16 | 24.878 | 5 | −588.49510 |  | 0.0682 |
| VASP | r2scan+rvv10 | 600 | Cs12Nb4O16 | 24.163 | 4 | −588.59347 | 0.009 | 0.0232 |
| VASP | r2scan+rvv10 | 600 | Cs12Nb4O16 | 24.163 | 12 | −588.59576 | 0.011 | 0.0218 |
| VASP | r2scan+rvv10 (spin) | 500 | Cs4Na2P2O8 | 18.113 | 10 | −214.51287 |  | 0.0725 |
| VASP | r2scan+rvv10 | 600 | Cs4Na2P2O8 | 17.588 | 6 | −214.56288 | −0.027 | 0.0386 |
| VASP | r2scan+rvv10 | 600 | Cs4Na2P2O8 | 17.588 | 25 | −214.56293 | −0.001 | 0.0360 |
| VASP | r2scan+rvv10 (spin) | 500 | Cs4Na2V2O8 | 19.422 | 8 | −228.26300 |  | 0.3905 |
| VASP | r2scan+rvv10 | 600 | Cs4Na2V2O8 | 18.860 | 6 | −228.35001 | −0.008 | 0.0118 |
| VASP | r2scan+rvv10 | 600 | Cs4Na2V2O8 | 18.860 | 25 | −228.34978 | 0.032 | 0.0112 |
| VASP | r2scan+rvv10 | 600 | C1O2 | 650.000 | 1 | −25.19197 | −0.000 | 0.0064 |
| VASP | r2scan+rvv10 | 600 | C1O2 | 650.000 | 1 | −25.19197 | −0.000 | 0.0065 |
| VASP | r2scan+rvv10 (spin) | 500 | C4O8 | 17.268 | 4 | −101.83379 |  | 0.3835 |
| VASP | r2scan+rvv10 | 600 | C4O8 | 13.412 | 4 | −102.13508 | −0.073 | 0.0234 |
| VASP | r2scan+rvv10 | 600 | C4O8 | 13.446 | 4 | −102.13466 | −0.009 | 0.0006 |
| VASP | r2scan+rvv10 | 600 | C4O8 | 13.446 | 15 | −102.13500 | −0.185 | 0.0004 |
| VASP | r2scan+rvv10 (spin) | 500 | C4O8 | 14.733 | 6 | −102.00402 |  | 0.3249 |
| VASP | r2scan+rvv10 | 600 | C4O8 | 13.441 | 4 | −102.13432 | −0.038 | 0.0099 |
| VASP | r2scan+rvv10 | 600 | C4O8 | 13.441 | 15 | −102.13514 | −0.208 | 0.0097 |
| VASP | r2scan+rvv10 (spin) | 500 | C2O4 | 14.759 | 18 | −50.96311 |  | 0.3321 |
| VASP | r2scan+rvv10 | 600 | C2O4 | 13.429 | 15 | −51.01568 | −0.078 | 0.0307 |
| VASP | r2scan+rvv10 | 600 | C2O4 | 13.429 | 60 | −51.01582 | −0.232 | 0.0301 |
| VASP | r2scan+rvv10 (spin) | 500 | Cs8C4O12 | 21.572 | 6 | −364.88640 |  | 0.0937 |
| VASP | r2scan+rvv10 | 600 | Cs8C4O12 | 20.330 | 6 | −365.09177 | 0.017 | 0.0351 |
| VASP | r2scan+rvv10 | 600 | Cs8C4O12 | 20.330 | 17 | −365.09212 | −0.014 | 0.0332 |
| VASP | r2scan+rvv10 (spin) | 500 | Cs8Nb8O24 | 18.853 | 5 | −666.88690 |  | 0.0535 |
| VASP | r2scan+rvv10 | 600 | Cs8Nb8O24 | 18.565 | 4 | −666.98255 | 0.006 | 0.0180 |
| VASP | r2scan+rvv10 | 600 | Cs8Nb8O24 | 18.565 | 15 | −666.98409 | 0.011 | 0.0182 |
| VASP | r2scan+rvv10 (spin) | 500 | Cs4V2O7 | 21.893 | 8 | −209.68275 |  | 0.4219 |
| VASP | r2scan+rvv10 | 600 | Cs4V2O7 | 21.156 | 7 | −209.76407 | 0.011 | 0.0325 |
| VASP | r2scan+rvv10 | 600 | Cs4V2O7 | 21.156 | 25 | −209.76518 | −0.013 | 0.0304 |
| VASP | r2scan+rvv10 (spin) | 500 | Cs4Na2As2O8 | 19.263 | 8 | −217.26965 |  | 0.0680 |
| VASP | r2scan+rvv10 | 600 | Cs4Na2As2O8 | 18.787 | 6 | −217.29825 | −0.070 | 0.0391 |
| VASP | r2scan+rvv10 | 600 | Cs4Na2As2O8 | 18.787 | 25 | −217.29924 | −0.054 | 0.0381 |
